# Searches of neighbouring compositions: Ba4Ti3Si3

DFT here is VASP in r²SCAN+rVV10. “The potential” is a learned interatomic potential.

Ba4Ti3Si2, as DFT relaxed it:
P-1; a 7.435, b 7.544, c 19.780, α 86.0, β 81.9, γ 60.5
Ba 2i 0.454 0.670 0.409
Ba 2i 0.876 0.663 0.595
Ba 2i 0.747 0.335 0.216
Ba 2i 0.794 0.993 0.407
Ba 2i 0.085 0.667 0.198
Ba 2i 0.578 0.002 0.796
Ti 2i 0.408 0.407 0.045
Ti 2i 0.189 0.667 0.946
Ti 2i 0.892 0.666 0.045
Ti 2i 0.849 0.074 0.955
Ti 1d 0.500 0.000 0.000
Si 2i 0.845 0.726 0.916
Si 2i 0.509 0.685 0.083
Si 2i 0.255 0.963 0.917
Ba has 7 to 15 neighbours at 3.18–4.97 Å; Ti has 8 to 14 neighbours at 2.51–3.99 Å; Si has 8 or 9 neighbours at 2.51–3.63 Å.

The relaxation of Ba4Ti3Si2 on the coarser k-mesh, printed by the script:
step   energy/eV  volume/Å³  force/(eV/Å)  pressure/GPa  cycles
   1  -522.21061    951.408        0.2529        -0.087      29
   2  -522.21843    970.541        0.2509        -0.476      20
   3  -522.26818    961.962        0.0947          0.06      17
   4  -522.27932    961.222        0.0236         0.031      16
   5  -522.29596    960.054        0.0659         0.002      17
   6  -522.31402    959.211        0.0657        -0.023      16
   7   -522.3265    957.527        0.0485        -0.014      17
   8  -522.33097    956.181        0.0246         0.005      17

VASP's OSZICAR for Ba4Ti3Si2, on the final 5×5×2 k-mesh:
       N       E                     dE             d eps       ncg     rms          rms(c)
DAV:   1    -0.578647509949E+03   -0.57865E+03   -0.10404E+02 13144   0.287E+01    0.242E+01
DAV:   2    -0.840195160693E+03   -0.26155E+03   -0.77038E+02 14352   0.101E+02    0.480E+01
DAV:   3    -0.515156633440E+03    0.32504E+03   -0.30721E+02 15400   0.737E+01    0.222E+01
DAV:   4    -0.521467299080E+03   -0.63107E+01   -0.80978E+01 15832   0.375E+01    0.124E+01
DAV:   5    -0.522732090588E+03   -0.12648E+01   -0.19978E+01 15616   0.204E+01    0.921E+00
DAV:   6    -0.522053678369E+03    0.67841E+00   -0.86890E+00 15360   0.138E+01    0.492E+00
DAV:   7    -0.522328465359E+03   -0.27479E+00   -0.26273E+00 14928   0.854E+00    0.425E+00
DAV:   8    -0.522362930141E+03   -0.34465E-01   -0.86577E-01 14592   0.507E+00    0.348E+00
DAV:   9    -0.522328735869E+03    0.34194E-01   -0.37156E-01 14800   0.350E+00    0.261E+00
DAV:  10    -0.522332428367E+03   -0.36925E-02   -0.38743E-01 13656   0.309E+00    0.156E+00
DAV:  11    -0.522323761425E+03    0.86669E-02   -0.15983E-01 15368   0.257E+00    0.914E-01
DAV:  12    -0.522328783666E+03   -0.50222E-02   -0.59539E-02 14696   0.127E+00    0.609E-01
DAV:  13    -0.522330201673E+03   -0.14180E-02   -0.17063E-02 15472   0.728E-01    0.552E-01
DAV:  14    -0.522329639791E+03    0.56188E-03   -0.61561E-03 14312   0.375E-01    0.399E-01
DAV:  15    -0.522329473163E+03    0.16663E-03   -0.59585E-03 13776   0.375E-01    0.266E-01
DAV:  16    -0.522329544786E+03   -0.71623E-04   -0.16886E-03 13616   0.280E-01    0.227E-01
DAV:  17    -0.522329599676E+03   -0.54890E-04   -0.10530E-03 14384   0.168E-01    0.173E-01
DAV:  18    -0.522329557289E+03    0.42387E-04   -0.53363E-04 13688   0.119E-01    0.829E-02
DAV:  19    -0.522329527105E+03    0.30184E-04   -0.25407E-04 11736   0.892E-02    0.468E-02
DAV:  20    -0.522329532869E+03   -0.57634E-05   -0.11403E-04  9976   0.660E-02    0.262E-02
DAV:  21    -0.522329528421E+03    0.44475E-05   -0.54466E-05  8320   0.563E-02
   1 F= -.52232953E+03 E0= -.52225603E+03  d E =-.146990E+00

Ba6Ti3Si4, as DFT relaxed it:
C2/m; a 20.700, b 4.433, c 10.270, α 90.0, β 106.4, γ 90.0
Ba 4i 0.332 0.000 0.218
Ba 4i 0.087 0.000 0.050
Ba 4i 0.341 0.000 0.607
Ti 2d 0.000 0.500 0.500
Ti 4i 0.498 0.500 0.326
Si 4i 0.497 0.000 0.209
Si 4i 0.090 0.000 0.548
Ba has 5 to 13 neighbours at 3.27–4.43 Å; Ti has 12 neighbours at 2.52–3.97 Å; Si has 8 or 9 neighbours at 2.52–3.58 Å.

The relaxation of Ba6Ti3Si4 on the coarser k-mesh, printed by the script:
step   energy/eV  volume/Å³  force/(eV/Å)  pressure/GPa  cycles
   1   -248.0433    438.179        0.2261         0.009      15
   2  -248.05929    446.991        0.2208         -0.36      15
   3  -248.10385    451.593         0.039        -0.143      14
   4  -248.10818    452.148        0.0292         0.056      13
   5  -248.10928    452.063        0.0083         0.024      12

VASP's OSZICAR for Ba6Ti3Si4, on the final 8×4×4 k-mesh:
       N       E                     dE             d eps       ncg     rms          rms(c)
DAV:   1    -0.254828427801E+03   -0.25483E+03   -0.20817E+01 13408   0.251E+01    0.186E+01
DAV:   2    -0.264828246144E+03   -0.99998E+01   -0.22991E+02 14144   0.128E+02    0.170E+01
DAV:   3    -0.253489379195E+03    0.11339E+02   -0.32650E+01 15064   0.331E+01    0.138E+01
DAV:   4    -0.251646552939E+03    0.18428E+01   -0.39843E+00 14680   0.129E+01    0.114E+01
DAV:   5    -0.248331841874E+03    0.33147E+01   -0.41250E+00 13448   0.990E+00    0.642E+00
DAV:   6    -0.248219131061E+03    0.11271E+00   -0.19159E+00 15048   0.816E+00    0.462E+00
DAV:   7    -0.248179827403E+03    0.39304E-01   -0.36568E+00 14672   0.992E+00    0.250E+00
DAV:   8    -0.248147142847E+03    0.32685E-01   -0.87210E-01 14686   0.778E+00    0.133E+00
DAV:   9    -0.248154934890E+03   -0.77920E-02   -0.23656E-01 15232   0.289E+00    0.931E-01
DAV:  10    -0.248147972340E+03    0.69626E-02   -0.36341E-02 14870   0.173E+00    0.469E-01
DAV:  11    -0.248147024110E+03    0.94823E-03   -0.17734E-02 14232   0.733E-01    0.222E-01
DAV:  12    -0.248157069330E+03   -0.10045E-01   -0.51532E-02 14344   0.136E+00    0.809E-01
DAV:  13    -0.248145905737E+03    0.11164E-01   -0.24699E-02 14048   0.146E+00    0.151E-01
DAV:  14    -0.248147538845E+03   -0.16331E-02   -0.63375E-03 14528   0.424E-01    0.109E-01
DAV:  15    -0.248147605341E+03   -0.66496E-04   -0.27754E-03 12992   0.319E-01    0.394E-02
DAV:  16    -0.248147666165E+03   -0.60824E-04   -0.65455E-04 12622   0.183E-01    0.181E-02
DAV:  17    -0.248147673078E+03   -0.69135E-05   -0.83301E-05 10224   0.555E-02    0.103E-02
DAV:  18    -0.248147678695E+03   -0.56164E-05   -0.31447E-05 10808   0.544E-02    0.191E-02
DAV:  19    -0.248147672965E+03    0.57298E-05   -0.97161E-06  8608   0.349E-02    0.827E-03
DAV:  20    -0.248147672810E+03    0.15431E-06   -0.55686E-06  7992   0.262E-02
   1 F= -.24814767E+03 E0= -.24811590E+03  d E =-.635519E-01

Ba2Ti3Si3, as DFT relaxed it:
P-1; a 4.801, b 6.632, c 13.433, α 81.3, β 84.9, γ 77.4
Ba 2i 0.188 0.737 0.887
Ba 2i 0.534 0.192 0.794
Ti 2i 0.750 0.933 0.560
Ti 2i 0.869 0.413 0.585
Ti 2i 0.708 0.334 0.380
Si 2i 0.839 0.955 0.363
Si 2i 0.592 0.690 0.449
Si 2i 0.226 0.361 0.273
Ba has 6 or 9 neighbours at 3.26–3.99 Å; Ti has 10 to 15 neighbours at 2.49–3.76 Å; Si has 7 to 9 neighbours at 2.43–3.56 Å.

The relaxation of Ba2Ti3Si3 on the coarser k-mesh, printed by the script:
step   energy/eV  volume/Å³  force/(eV/Å)  pressure/GPa  cycles
   1  -258.82245    409.702        0.1953        -0.248      17
   2   -258.8254    417.669        0.1994        -0.642      16
   3  -258.86529    412.259        0.0526          0.13      15
   4  -258.86747    411.458         0.026         0.115      13
   5  -258.86775    411.977        0.0071         0.017      16

VASP's OSZICAR for Ba2Ti3Si3, on the final 7×5×3 k-mesh:
       N       E                     dE             d eps       ncg     rms          rms(c)
DAV:   1    -0.259703386880E+03   -0.25970E+03   -0.81815E+00 15636   0.217E+01    0.697E+00
DAV:   2    -0.261432746739E+03   -0.17294E+01   -0.16421E+01 16348   0.353E+01    0.107E+01
DAV:   3    -0.258672642622E+03    0.27601E+01   -0.73703E+00 16596   0.260E+01    0.268E+00
DAV:   4    -0.258967151105E+03   -0.29451E+00   -0.16491E+00 16372   0.789E+00    0.236E+00
DAV:   5    -0.258918611648E+03    0.48539E-01   -0.50285E-01 17636   0.648E+00    0.126E+00
DAV:   6    -0.258897735638E+03    0.20876E-01   -0.12631E-01 16732   0.244E+00    0.551E-01
DAV:   7    -0.258898512527E+03   -0.77689E-03   -0.46135E-02 16804   0.146E+00    0.300E-01
DAV:   8    -0.258897930324E+03    0.58220E-03   -0.12481E-02 16844   0.102E+00    0.142E-01
DAV:   9    -0.258898057600E+03   -0.12728E-03   -0.27285E-03 16748   0.417E-01    0.551E-02
DAV:  10    -0.258898164529E+03   -0.10693E-03   -0.62385E-04 17460   0.176E-01    0.329E-02
DAV:  11    -0.258898170125E+03   -0.55956E-05   -0.16019E-04 12244   0.116E-01    0.170E-02
DAV:  12    -0.258898174555E+03   -0.44299E-05   -0.75898E-05 12388   0.665E-02    0.405E-03
DAV:  13    -0.258898176846E+03   -0.22910E-05   -0.23532E-05  9868   0.473E-02
   1 F= -.25889818E+03 E0= -.25886229E+03  d E =-.717833E-01

Ti5Si4, as DFT relaxed it:
P41212; a 6.671, b 6.671, c 12.135, α 90.0, β 90.0, γ 90.0
Ti 8b 0.996 0.149 0.622
Ti 8b 0.003 0.346 0.218
Ti 4a 0.171 0.171 0.000
Si 8b 0.045 0.301 0.813
Si 8b 0.294 0.357 0.673
Ti has 11 to 18 neighbours at 2.46–3.56 Å; Si has 9 neighbours at 2.41–2.86 Å.

The relaxation of Ti5Si4 on the coarser k-mesh, printed by the script:
step   energy/eV  volume/Å³  force/(eV/Å)  pressure/GPa  cycles
   1  -467.32137    544.248        0.1257        -1.082      14
   2  -467.34812    540.116        0.0105         0.075      15

VASP's OSZICAR for Ti5Si4, on the final 5×5×3 k-mesh:
       N       E                     dE             d eps       ncg     rms          rms(c)
DAV:   1    -0.467349151831E+03   -0.46735E+03   -0.75560E+00  7320   0.143E+01    0.689E+00
DAV:   2    -0.467383512937E+03   -0.34361E-01   -0.73311E-01  8192   0.776E+00    0.487E+00
DAV:   3    -0.467566731455E+03   -0.18322E+00   -0.10058E+00  8480   0.773E+00    0.342E+00
DAV:   4    -0.467358202135E+03    0.20853E+00   -0.55135E-01  8440   0.590E+00    0.496E-01
DAV:   5    -0.467386144033E+03   -0.27942E-01   -0.19619E-01  8376   0.169E+00    0.396E-01
DAV:   6    -0.467387505499E+03   -0.13615E-02   -0.39360E-02  8408   0.985E-01    0.284E-01
DAV:   7    -0.467387068236E+03    0.43726E-03   -0.76909E-03  8416   0.358E-01    0.183E-01
DAV:   8    -0.467386855729E+03    0.21251E-03   -0.25154E-03  7944   0.262E-01    0.685E-02
DAV:   9    -0.467387021027E+03   -0.16530E-03   -0.14670E-03  8176   0.218E-01    0.720E-02
DAV:  10    -0.467386951100E+03    0.69927E-04   -0.30688E-04  7032   0.146E-01    0.293E-02
DAV:  11    -0.467386948606E+03    0.24947E-05   -0.18180E-04  5448   0.710E-02    0.852E-03
DAV:  12    -0.467386955613E+03   -0.70070E-05   -0.70669E-05  5248   0.426E-02
   1 F= -.46738696E+03 E0= -.46733052E+03  d E =-.112878E+00

The lowest states of the two searches for Ba2Ti3Si2, in the potential:
group  atoms  Å³/atom  meV/atom
P-1       21    27.94       0.0
P-1       21    27.95       0.0
P-1       42    27.94       0.0
P-1       21    27.93       0.1
P-1       21    27.94       0.1
R3        21    27.96      15.8
R3        21    27.98      16.2
P1        21    27.98      16.3
P1        42    28.17      25.5
P-1       28    28.01      26.3
P-1       28    28.06      26.5
P-1       28    28.07      26.5

The lowest of them:
P-1; a 7.521, b 7.521, c 12.231, α 95.8, β 95.8, γ 120.0
Ba 2i 0.890 0.892 0.670
Ba 2i 0.441 0.776 0.325
Ba 2i 0.222 0.552 0.652
Ti 2i 0.642 0.048 0.925
Ti 2i 0.695 0.362 0.086
Ti 2i 0.619 0.692 0.076
Ti 2i 0.902 0.569 0.924
Ti 1a 0.000 0.000 0.000
Si 2i 0.360 0.321 0.136
Si 2i 0.995 0.271 0.864
Si 2i 0.769 0.084 0.136
Ba has 1 to 16 neighbours at 3.13–4.87 Å; Ti has 9 to 14 neighbours at 2.53–3.95 Å; Si has 8 neighbours at 2.53–3.54 Å. Neighbours are counted relative to an atom's nearest, so one short contact makes Ba's lowest count too small.

The lowest states of the two searches for BaTi3Si2, in the potential:
group  atoms  Å³/atom  meV/atom
P1        36    21.96       0.0
P1        36    21.56       4.5
P1        36    21.53       4.7
P1        36    21.58       4.7
Pm        36    21.69       5.9
Pc        36    21.46       6.1
P-3       18    22.06      23.9
P-3c1     36    22.08      26.0
R-3       36    22.14      27.0
R-3       18    22.20      28.5
R3m       12    22.90      31.5
P3m1      12    22.93      32.0

The lowest of them:
P1; a 3.852, b 6.920, c 29.735, α 88.2, β 86.4, γ 90.0
Ba 0.839 0.756 0.504
Ba 0.463 0.292 0.274
Ba 0.313 0.250 0.554
Ba 0.389 0.266 0.419
Ba 0.923 0.773 0.356
Ba 0.490 0.799 0.219
Ti 0.654 0.954 0.882
Ti 0.187 0.714 0.815
Ti 0.112 0.944 0.970
Ti 0.614 0.690 0.964
Ti 0.771 0.974 0.643
Ti 0.227 0.981 0.732
Ti 0.730 0.726 0.727
Ti 0.536 0.418 0.124
Ti 0.070 0.179 0.055
Ti 0.655 0.455 0.882
Ti 0.187 0.214 0.815
Ti 0.111 0.441 0.971
Ti 0.614 0.196 0.964
Ti 0.771 0.500 0.643
Ti 0.227 0.469 0.732
Ti 0.731 0.226 0.725
Ti 0.541 0.929 0.115
Ti 0.072 0.683 0.051
Si 0.697 0.968 0.794
Si 0.144 0.700 0.903
Si 0.296 0.745 0.592
Si 0.257 0.734 0.670
Si 0.003 0.430 0.191
Si 0.580 0.431 0.034
Si 0.026 0.151 0.146
Si 0.697 0.466 0.794
Si 0.144 0.203 0.903
Si 0.261 0.235 0.663
Si 0.582 0.936 0.030
Si 0.031 0.682 0.136
Ba has 7 to 12 neighbours at 3.20–4.60 Å; Ti has 10 to 15 neighbours at 2.51–3.94 Å; Si has 8 or 9 neighbours at 2.31–3.75 Å.

The lowest states of the two searches for Ba4Ti3Si2, in the potential:
group  atoms  Å³/atom  meV/atom
P-1       27    35.24       0.0
P1        27    35.25       0.3
R-3       27    35.26       0.6
P1        27    35.19      12.8
P1        27    34.40      27.4
P3        27    34.10      27.4
Pm        27    34.73      45.2
P1        27    35.08      50.2
P1        27    34.59      52.7
P1        27    34.35      56.6
Cm        27    35.70      58.9
P1        18    35.11      65.3

The lowest of them:
P-1; a 7.528, b 7.528, c 19.547, α 86.3, β 82.6, γ 60.0
Ba 2i 0.970 0.668 0.593
Ba 2i 0.368 0.665 0.406
Ba 2i 0.906 0.333 0.784
Ba 2i 0.303 0.997 0.594
Ba 2i 0.234 0.667 0.798
Ba 2i 0.431 0.000 0.205
Ti 2i 0.183 0.407 0.953
Ti 2i 0.149 0.667 0.054
Ti 2i 0.442 0.667 0.953
Ti 2i 0.078 0.074 0.047
Ti 1d 0.500 0.000 0.000
Si 2i 0.432 0.725 0.084
Si 2i 0.803 0.685 0.916
Si 2i 0.787 0.960 0.084
Ba has 1 to 16 neighbours at 3.15–4.69 Å; Ti has 9 to 14 neighbours at 2.52–3.97 Å; Si has 8 neighbours at 2.52–3.56 Å. Neighbours are counted relative to an atom's nearest, so one short contact makes Ba's lowest count too small.

The lowest states of the two searches for Ba2Ti3Si3, in the potential:
group  atoms  Å³/atom  meV/atom
P-1       16    25.61       0.0
P-1       16    25.60       0.0
P-1       16    23.39      22.8
P1        32    25.01      36.1
P1        64    25.05      43.9
P1        64    25.35      52.7
P1        32    25.44      53.0
P1        32    25.34      58.3
P1        16    25.81      58.5
P1        16    25.81      58.5
P1        16    25.11      62.4
P1        32    25.59      62.5

The lowest of them:
P-1; a 4.801, b 6.622, c 13.334, α 82.6, β 84.6, γ 77.7
Ba 2i 0.182 0.734 0.895
Ba 2i 0.539 0.192 0.794
Ti 2i 0.747 0.937 0.560
Ti 2i 0.868 0.417 0.588
Ti 2i 0.709 0.328 0.376
Si 2i 0.843 0.948 0.360
Si 2i 0.592 0.686 0.449
Si 2i 0.232 0.349 0.270
Ba has 8 or 11 neighbours at 3.23–4.59 Å; Ti has 10 to 15 neighbours at 2.49–3.70 Å; Si has 7 to 9 neighbours at 2.44–3.48 Å.

The lowest states of the two searches for Ba6Ti3Si4, in the potential:
group  atoms  Å³/atom  meV/atom
C2/m      13    33.71       0.0
C2/m      13    33.73       0.0
Ibam      26    33.69       9.5
Ibam      26    33.69       9.5
C2/m      13    35.13      16.3
C2/m      13    35.14      16.3
C2/m      13    34.81      19.8
C2/m      13    34.81      19.8
C2/m      26    33.55      22.0
P1        13    35.47      29.8
P1        13    35.47      29.8
P1        52    33.56      39.9

The lowest of them:
C2/m; a 19.900, b 4.442, c 10.300, α 90.0, β 105.7, γ 90.0
Ba 4i 0.830 0.500 0.219
Ba 4i 0.591 0.500 0.046
Ba 4i 0.837 0.500 0.613
Ti 2d 0.000 0.500 0.500
Ti 4i 0.999 0.000 0.326
Si 4i 0.997 0.500 0.205
Si 4i 0.595 0.500 0.548
Ba has 5 to 15 neighbours at 3.28–4.69 Å; Ti has 12 neighbours at 2.54–3.93 Å; Si has 8 or 9 neighbours at 2.54–3.56 Å.

The lowest states of the two searches for Ba4Ti5Si5, in the potential:
group  atoms  Å³/atom  meV/atom
P1        56    24.97       0.0
P1        56    25.06      11.6
P1        56    26.62      20.7
P1        56    25.73      21.9
P1        56    25.33      22.2
P1        28    27.03      22.5
P1        28    25.80      42.7
P-1       28    25.79      43.6
P1        28    25.93      44.4
P1        28    25.85      44.5
P1        28    25.89      45.0
P1        56    25.77      46.4

The lowest of them:
P1; a 4.916, b 9.716, c 29.356, α 93.3, β 92.0, γ 91.5
Ba 0.005 0.317 0.465
Ba 0.448 0.123 0.128
Ba 0.947 0.842 0.183
Ba 0.933 0.020 0.032
Ba 0.032 0.815 0.476
Ba 0.453 0.537 0.128
Ba 0.974 0.340 0.194
Ba 0.924 0.609 0.034
Ba 0.418 0.802 0.964
Ba 0.045 0.635 0.627
Ba 0.558 0.349 0.683
Ba 0.530 0.533 0.531
Ba 0.420 0.305 0.976
Ba 0.054 0.046 0.625
Ba 0.560 0.852 0.695
Ba 0.526 0.119 0.531
Ti 0.367 0.834 0.284
Ti 0.560 0.075 0.329
Ti 0.094 0.026 0.376
Ti 0.391 0.321 0.374
Ti 0.083 0.133 0.283
Ti 0.588 0.336 0.285
Ti 0.419 0.582 0.330
Ti 0.896 0.525 0.376
Ti 0.612 0.824 0.375
Ti 0.884 0.631 0.283
Ti 0.989 0.078 0.829
Ti 0.989 0.576 0.830
Ti 0.454 0.521 0.879
Ti 0.873 0.811 0.879
Ti 0.524 0.630 0.780
Ti 0.105 0.842 0.780
Ti 0.455 0.024 0.879
Ti 0.107 0.343 0.780
Ti 0.870 0.311 0.879
Ti 0.524 0.132 0.780
Si 0.573 0.072 0.418
Si 0.874 0.894 0.299
Si 0.544 0.084 0.240
Si 0.885 0.262 0.358
Si 0.438 0.822 0.079
Si 0.435 0.573 0.419
Si 0.093 0.396 0.301
Si 0.405 0.585 0.241
Si 0.104 0.763 0.360
Si 0.942 0.322 0.081
Si 0.941 0.559 0.921
Si 0.621 0.389 0.804
Si 0.032 0.593 0.739
Si 0.358 0.763 0.854
Si 0.037 0.334 0.578
Si 0.946 0.060 0.920
Si 0.620 0.891 0.805
Si 0.037 0.094 0.738
Si 0.357 0.264 0.855
Si 0.540 0.833 0.580
Ba has 8 to 12 neighbours at 3.17–4.86 Å; Ti has 9 to 12 neighbours at 2.48–3.95 Å; Si has 7 to 9 neighbours at 2.36–3.74 Å.
